# HSE06 under pressure for S1: Mn3Sn2SO9

Its self-consistent runs, the preliminary ones and those for corrections included. Energies and band edges depend on the cutoff and k-points, and different programs and functionals share no zero. A gap that is reported also takes in k-points off these meshes
| Program | Functional | Cutoff (eV) | Cell | Å³/atom | k-points | Energy (eV) | Band edges on its mesh (eV) | Pressure (GPa) | Largest force (eV/Å) |
| --- | --- | --- | --- | --- | --- | --- | --- | --- | --- |
| Our DFT code | r2scan+rvv10 (spin) | 500 | Mn6Sn4S2O18 | 12.364 | 61 | −59610.63213 | 9.1849 11.0908 | −0.425 | 0.0011 |
| Our DFT code | r2scan+rvv10 (spin) | 500 | Mn6Sn4S2O18 | 12.488 | 61 | −59610.60290 | 8.9981 10.8989 | −1.372 | 0.0013 |
| Our DFT code | r2scan+rvv10 (spin) | 500 | Mn6Sn4S2O18 | 12.488 | 61 | −59610.60710 | 9.0041 10.8862 | −1.484 | 0.0016 |
| Our DFT code | r2scan+rvv10 (spin) | 500 | Mn6Sn4S2O18 | 12.488 | 61 | −59610.59619 | 9.0042 10.8860 | −1.599 | 0.0014 |
| Our DFT code | r2scan+rvv10 (spin) | 500 | Mn6Sn4S2O18 | 12.364 | 61 | −59610.62698 | 9.1694 11.0759 | −0.563 | 0.0032 |
| Our DFT code | r2scan+rvv10 (spin) | 500 | Mn6Sn4S2O18 | 12.119 | 61 | −59610.60455 | 9.5472 11.4861 | 1.699 | 0.0004 |
| Our DFT code | r2scan+rvv10 (spin) | 500 | Mn6Sn4S2O18 | 12.614 | 61 | −59610.56434 | 8.8293 10.7007 | −2.414 | 0.0021 |
| Our DFT code | r2scan+rvv10 (spin) | 500 | Mn6Sn4S2O18 | 12.119 | 61 | −59610.60468 | 9.5457 11.4851 | 1.686 | 0.0004 |
| Our DFT code | r2scan+rvv10 (spin) | 500 | Mn6Sn4S2O18 | 12.614 | 61 | −59610.56431 | 8.8309 10.7016 | −2.409 | 0.0009 |
| Our DFT code | hse06 (spin) | 500 | Mn6Sn4S2O18 | 12.364 | 8 | −59520.65741 | 8.0497 11.3858 |  |  |
| Our DFT code | r2scan+rvv10 (spin) | 500 | Mn6Sn4S2O18 | 12.119 | 61 | −59610.60468 | 9.5457 11.4850 |  |  |
| Our DFT code | r2scan+rvv10 (spin) | 500 | Mn6Sn4S2O18 | 12.364 | 61 | −59610.63213 | 9.1849 11.0908 |  |  |
| Our DFT code | r2scan+rvv10 (spin) | 500 | Mn6Sn4S2O18 | 12.614 | 61 | −59610.56431 | 8.8309 10.7017 |  |  |
| Our DFT code | hse06 (spin) | 500 | Mn6Sn4S2O18 | 12.119 | 8 | −59520.52688 | 8.3952 11.7789 |  |  |
| Our DFT code | hse06 (spin) | 500 | Mn6Sn4S2O18 | 12.364 | 8 | −59520.65520 | 8.0409 11.3802 |  |  |
| Our DFT code | hse06 (spin) | 500 | Mn6Sn4S2O18 | 12.614 | 8 | −59520.68448 | 7.6873 10.9861 |  |  |
